# Ordering by a cluster expansion and Monte Carlo: KEr3Te3Br18Cl4

DFT here is VASP in r²SCAN+rVV10.

## The cells

The lattice of KEr3Te3Br18Cl4 (F1), in its primitive cell (Å, degrees and fractional coordinates), with the shared sites' fillings Cl 0.182, Br 0.818
Cc; a 6.900, b 16.986, c 17.499, α 92.3, β 101.4, γ 78.3
Cl/Br 0.578 0.211 0.447
Cl/Br 0.789 0.789 0.947
Cl/Br 0.572 0.676 0.073
Cl/Br 0.308 0.725 0.870
Cl/Br 0.033 0.275 0.370
Cl/Br 0.248 0.324 0.573
Cl/Br 0.673 0.412 0.507
Cl/Br 0.085 0.588 0.007
K 0.392 0.267 0.141
K 0.659 0.733 0.641
Cl/Br 0.901 0.866 0.769
Cl/Br 0.984 0.524 0.186
Cl/Br 0.507 0.476 0.686
Cl/Br 0.767 0.134 0.269
Cl/Br 0.809 0.633 0.793
Cl/Br 0.556 0.851 0.240
Cl/Br 0.407 0.149 0.740
Cl/Br 0.442 0.367 0.293
Cl/Br 0.094 0.768 0.156
Cl/Br 0.862 0.232 0.656
Cl/Br 0.962 0.532 0.622
Cl/Br 0.494 0.468 0.122
Cl/Br 0.611 1.000 0.895
Cl/Br 0.611 0.000 0.395
Cl/Br 0.085 0.707 0.344
Cl/Br 0.755 0.786 0.476
Cl/Br 0.541 0.214 0.976
Cl/Br 0.792 0.293 0.844
Cl/Br 0.891 0.309 0.164
Cl/Br 0.200 0.691 0.664
Cl/Br 0.069 0.935 0.316
Cl/Br 0.004 0.065 0.816
Cl/Br 0.239 0.824 0.511
Cl/Br 0.063 0.176 0.011
Cl/Br 0.109 0.386 0.000
Cl/Br 0.495 0.614 0.500
Cl/Br 0.055 0.501 0.411
Cl/Br 0.556 0.499 0.911
Cl/Br 0.798 0.993 0.108
Cl/Br 0.790 0.007 0.608
Cl/Br 0.354 0.940 0.694
Cl/Br 0.294 0.060 0.194
Cl/Br 0.160 0.415 0.791
Cl/Br 0.576 0.585 0.291
Cl/Br 0.258 0.898 0.021
Cl/Br 0.156 0.102 0.521
Te 0.686 0.003 0.263
Te 0.689 0.997 0.763
Te 0.750 0.464 0.241
Te 0.215 0.536 0.741
Te 0.118 0.697 0.485
Te 0.815 0.303 0.985
Er 0.180 0.918 0.168
Er 0.098 0.082 0.668
Er 0.329 0.364 0.431
Er 0.693 0.636 0.931
Er 0.184 0.743 0.010
Er 0.927 0.257 0.510

The last line of VASP's OSZICAR on the fine mesh, in eV for the primitive cell
F2-1, 58 atoms: 1 F= -.96108750E+03 E0= -.96108750E+03  d E =-.263768E-15
F1-1, 58 atoms: 1 F= -.96108599E+03 E0= -.96108599E+03  d E =-.228092E-19
F1-117, 58 atoms: 1 F= -.96099645E+03 E0= -.96099645E+03  d E =-.572130E-14
F2-256, 58 atoms: 1 F= -.96089116E+03 E0= -.96089116E+03  d E =-.133258E-24
F1-771, 58 atoms: 1 F= -.96082067E+03 E0= -.96082067E+03  d E =-.491234E-16
F1-1341, 58 atoms: 1 F= -.96061997E+03 E0= -.96061997E+03  d E =-.325786E-16
F2-636, 58 atoms: 1 F= -.96061385E+03 E0= -.96061385E+03  d E =-.949829E-31
O8, 58 atoms: 1 F= -.96056645E+03 E0= -.96056645E+03  d E =-.426461E-27
O9, 58 atoms: 1 F= -.96045464E+03 E0= -.96045464E+03  d E =-.480332E-27
O10, 58 atoms: 1 F= -.96039322E+03 E0= -.96039322E+03  d E =-.100026E-10
F1-2238, 58 atoms: 1 F= -.96027871E+03 E0= -.96027871E+03  d E =-.512383E-12
F2-1031, 58 atoms: 1 F= -.96027504E+03 E0= -.96027504E+03  d E =-.994782E-25
O13, 58 atoms: 1 F= -.96001083E+03 E0= -.96001083E+03  d E =-.538286E-29
O14, 58 atoms: 1 F= -.95992564E+03 E0= -.95992564E+03  d E =-.223273E-14
F1-SQS, 58 atoms: 1 F= -.95978084E+03 E0= -.95978084E+03  d E =-.879090E-27

Orderings in DFT, in meV per atom from the lowest. Those without an earlier name are named O with their rank
| Ordering | Atoms | Space group | Volume (Å³/atom) | Gap in r²SCAN+rVV10 (eV) | DFT | Predicted with it left out |
| --- | --- | --- | --- | --- | --- | --- |
| F2-1 | 58 | Cc | 33.65 | 2.273 | 0.00 | 0.03 |
| F1-1 | 58 | P1 | 33.65 | 2.266 | 0.03 | 0.00 |
| F1-117 | 58 | P1 | 33.83 | 2.261 | 1.57 | 1.39 |
| F2-256 | 58 | P1 | 34.03 | 2.260 | 3.39 | 3.46 |
| F1-771 | 58 | P1 | 34.09 | 2.280 | 4.60 | 4.65 |
| F1-1341 | 58 | P1 | 34.06 | 2.291 | 8.06 | 8.11 |
| F2-636 | 58 | P1 | 34.06 | 2.411 | 8.17 | 8.03 |
| O8 | 58 | P1 | 33.96 | 2.256 | 8.98 | 9.12 |
| O9 | 58 | P1 | 34.28 | 2.266 | 10.91 | 11.14 |
| O10 | 58 | P1 | 34.02 | 2.245 | 11.97 | 12.20 |
| F1-2238 | 58 | P1 | 34.09 | 2.239 | 13.94 | 13.55 |
| F2-1031 | 58 | P1 | 34.06 | 2.322 | 14.01 | 13.97 |
| O13 | 58 | P1 | 34.18 | 2.256 | 18.56 | 18.28 |
| O14 | 58 | P1 | 34.36 | 2.313 | 20.03 | 20.12 |
| F1-SQS | 58 | P1 | 34.13 | 2.301 | 22.53 | 22.64 |

## The lowest new orderings as DFT relaxed them

## Every temperature

Canonical Monte Carlo (mchammer), cooling 16 boxes of 6×4×2 cells with 2112 shared sites, for about 91 kept sweeps at each temperature. Energies are from the lowest ordering in DFT, and ± is the standard error over the boxes. Vibrations are left out. The random limit has 21.03 meV per atom (its height over the lowest ordering's fitted energy varies by ± 0.11 over refits), and an entropy of 0.3597 k per atom, from which the rest is integrated. Its error grows on cooling, and can take it below zero
| T (K) | Energy (meV/atom) | Heat capacity (k per shared site) | Entropy (k/atom) | Free energy (meV/atom) |
| --- | --- | --- | --- | --- |
| 40000 | 20.79 ± 0.02 | 0.000 ± 0.000 | 0.3597 | −1218.92 |
| 16000 | 20.33 ± 0.03 | 0.001 ± 0.000 | 0.3594 | −475.24 |
| 9000 | 19.72 ± 0.03 | 0.003 ± 0.000 | 0.3588 | −258.56 |
| 6000 | 18.91 ± 0.02 | 0.005 ± 0.000 | 0.3575 | −165.93 |
| 4000 | 17.84 ± 0.02 | 0.012 ± 0.001 | 0.3549 | −104.50 |
| 3000 | 16.76 ± 0.02 | 0.021 ± 0.001 | 0.3513 | −74.05 |
| 2400 | 15.63 ± 0.03 | 0.032 ± 0.002 | 0.3464 | −56.00 |
| 2000 | 14.56 ± 0.02 | 0.052 ± 0.003 | 0.3407 | −44.15 |
| 1700 | 13.44 ± 0.02 | 0.063 ± 0.004 | 0.3336 | −35.43 |
| 1450 | 12.22 ± 0.03 | 0.075 ± 0.005 | 0.3245 | −28.33 |
| 1200 | 10.59 ± 0.02 | 0.098 ± 0.004 | 0.3102 | −21.48 |
| 1050 | 9.32 ± 0.02 | 0.126 ± 0.007 | 0.2970 | −17.55 |
| 900 | 7.92 ± 0.02 | 0.159 ± 0.007 | 0.2803 | −13.81 |
| 806 | 6.87 ± 0.01 | 0.179 ± 0.006 | 0.2658 | −11.60 |
| 780 | 6.57 ± 0.01 | 0.184 ± 0.003 | 0.2615 | −11.01 |
| 744 | 6.11 ± 0.01 | 0.189 ± 0.005 | 0.2545 | −10.20 |
| 713 | 5.73 ± 0.01 | 0.188 ± 0.005 | 0.2485 | −9.53 |
| 680 | 5.31 ± 0.01 | 0.191 ± 0.005 | 0.2415 | −8.84 |
| 651 | 4.95 ± 0.01 | 0.197 ± 0.006 | 0.2351 | −8.24 |
| 620 | 4.56 ± 0.01 | 0.200 ± 0.004 | 0.2280 | −7.62 |
| 600 | 4.31 ± 0.01 | 0.199 ± 0.004 | 0.2232 | −7.23 |
| 558 | 3.77 ± 0.01 | 0.192 ± 0.003 | 0.2125 | −6.44 |
| 520 | 3.29 ± 0.01 | 0.184 ± 0.004 | 0.2020 | −5.76 |
| 496 | 3.01 ± 0.01 | 0.177 ± 0.005 | 0.1956 | −5.35 |
| 450 | 2.50 ± 0.01 | 0.162 ± 0.005 | 0.1831 | −4.60 |
| 390 | 1.89 ± 0.01 | 0.130 ± 0.007 | 0.1662 | −3.69 |
| 340 | 1.50 ± 0.01 | 0.121 ± 0.005 | 0.1539 | −3.00 |
| 300 | 1.22 ± 0.01 | 0.089 ± 0.003 | 0.1436 | −2.49 |
| 260 | 0.98 ± 0.00 | 0.085 ± 0.004 | 0.1336 | −2.01 |
| 225 | 0.79 ± 0.00 | 0.069 ± 0.003 | 0.1243 | −1.62 |
| 195 | 0.63 ± 0.00 | 0.088 ± 0.004 | 0.1154 | −1.31 |
| 170 | 0.49 ± 0.00 | 0.078 ± 0.004 | 0.1068 | −1.07 |
| 145 | 0.35 ± 0.00 | 0.084 ± 0.005 | 0.0963 | −0.85 |
| 125 | 0.23 ± 0.00 | 0.078 ± 0.005 | 0.0859 | −0.69 |
| 105 | 0.12 ± 0.00 | 0.075 ± 0.005 | 0.0744 | −0.55 |
| 90 | 0.05 ± 0.00 | 0.065 ± 0.007 | 0.0656 | −0.46 |
| 75 | −0.03 ± 0.00 | 0.058 ± 0.006 | 0.0547 | −0.38 |
| 62 | −0.09 ± 0.00 | 0.049 ± 0.005 | 0.0448 | −0.33 |
| 50 | −0.13 ± 0.00 | 0.028 ± 0.005 | 0.0353 | −0.29 |
| 40 | −0.17 ± 0.00 | 0.020 ± 0.003 | 0.0266 | −0.26 |

Order of Cl/Br in those boxes. The strongest wave's share of the occupations' variance, and the correlation beyond a quarter of the box along each axis (a root mean square), are near 0 without long-range order. Both leave out the order that comes from each element's preference for kinds of site, which the next table has, so they are also 0 in a crystal that is fully ordered in that way
| T (K) | Strongest wave | Far along a | Far along b | Far along c |
| --- | --- | --- | --- | --- |
| 40000 | 0.055 | 0.03 | 0.02 | 0.02 |
| 16000 | 0.054 | 0.03 | 0.03 | 0.03 |
| 9000 | 0.054 | 0.02 | 0.03 | 0.03 |
| 6000 | 0.054 | 0.02 | 0.02 | 0.03 |
| 4000 | 0.054 | 0.03 | 0.03 | 0.02 |
| 3000 | 0.054 | 0.02 | 0.03 | 0.02 |
| 2400 | 0.053 | 0.03 | 0.03 | 0.02 |
| 2000 | 0.053 | 0.03 | 0.02 | 0.03 |
| 1700 | 0.051 | 0.02 | 0.02 | 0.03 |
| 1450 | 0.050 | 0.03 | 0.02 | 0.02 |
| 1200 | 0.049 | 0.02 | 0.02 | 0.03 |
| 1050 | 0.048 | 0.02 | 0.02 | 0.03 |
| 900 | 0.045 | 0.02 | 0.02 | 0.03 |
| 806 | 0.044 | 0.02 | 0.02 | 0.02 |
| 780 | 0.043 | 0.02 | 0.02 | 0.02 |
| 744 | 0.043 | 0.02 | 0.02 | 0.02 |
| 713 | 0.042 | 0.02 | 0.02 | 0.02 |
| 680 | 0.041 | 0.02 | 0.02 | 0.02 |
| 651 | 0.040 | 0.02 | 0.02 | 0.02 |
| 620 | 0.039 | 0.02 | 0.02 | 0.02 |
| 600 | 0.039 | 0.02 | 0.02 | 0.02 |
| 558 | 0.038 | 0.02 | 0.02 | 0.02 |
| 520 | 0.037 | 0.02 | 0.02 | 0.02 |
| 496 | 0.036 | 0.02 | 0.02 | 0.02 |
| 450 | 0.035 | 0.02 | 0.02 | 0.02 |
| 390 | 0.033 | 0.02 | 0.02 | 0.02 |
| 340 | 0.032 | 0.02 | 0.02 | 0.02 |
| 300 | 0.031 | 0.02 | 0.02 | 0.02 |
| 260 | 0.030 | 0.02 | 0.02 | 0.02 |
| 225 | 0.030 | 0.02 | 0.02 | 0.02 |
| 195 | 0.030 | 0.02 | 0.02 | 0.02 |
| 170 | 0.029 | 0.02 | 0.02 | 0.02 |
| 145 | 0.028 | 0.02 | 0.02 | 0.02 |
| 125 | 0.029 | 0.02 | 0.02 | 0.02 |
| 105 | 0.031 | 0.03 | 0.02 | 0.02 |
| 90 | 0.031 | 0.03 | 0.02 | 0.02 |
| 75 | 0.035 | 0.05 | 0.02 | 0.02 |
| 62 | 0.040 | 0.06 | 0.03 | 0.04 |
| 50 | 0.043 | 0.08 | 0.03 | 0.03 |
| 40 | 0.045 | 0.10 | 0.03 | 0.03 |

The three sizes side by side, as 6×1×1 / 6×2×2 / 6×4×2 cells, with about 2667 / 268 / 91 kept sweeps at each temperature. A larger box whose energy stays above a smaller one's may have fallen out of equilibrium, and its entropy is then too high
| T (K) | Energy (meV/atom) | Heat capacity (k per shared site) | Strongest wave of Cl/Br |
| --- | --- | --- | --- |
| 40000 | 20.76 / 20.83 / 20.79 | 0.00 / 0.00 / 0.00 | 0.36 / 0.10 / 0.05 |
| 16000 | 20.35 / 20.30 / 20.33 | 0.00 / 0.00 / 0.00 | 0.36 / 0.10 / 0.05 |
| 9000 | 19.69 / 19.67 / 19.72 | 0.00 / 0.00 / 0.00 | 0.36 / 0.10 / 0.05 |
| 6000 | 19.00 / 18.94 / 18.91 | 0.01 / 0.01 / 0.01 | 0.36 / 0.10 / 0.05 |
| 4000 | 17.82 / 17.84 / 17.84 | 0.01 / 0.01 / 0.01 | 0.36 / 0.10 / 0.05 |
| 3000 | 16.72 / 16.76 / 16.76 | 0.02 / 0.02 / 0.02 | 0.35 / 0.10 / 0.05 |
| 2400 | 15.60 / 15.63 / 15.63 | 0.04 / 0.04 / 0.03 | 0.35 / 0.10 / 0.05 |
| 2000 | 14.53 / 14.55 / 14.56 | 0.05 / 0.05 / 0.05 | 0.34 / 0.10 / 0.05 |
| 1700 | 13.39 / 13.44 / 13.44 | 0.07 / 0.07 / 0.06 | 0.34 / 0.10 / 0.05 |
| 1450 | 12.19 / 12.21 / 12.22 | 0.09 / 0.09 / 0.07 | 0.33 / 0.10 / 0.05 |
| 1200 | 10.53 / 10.58 / 10.59 | 0.12 / 0.11 / 0.10 | 0.32 / 0.09 / 0.05 |
| 1050 | 9.35 / 9.35 / 9.32 | 0.14 / 0.12 / 0.13 | 0.31 / 0.09 / 0.05 |
| 900 | 7.89 / 7.89 / 7.92 | 0.17 / 0.16 / 0.16 | 0.29 / 0.08 / 0.05 |
| 806 | 6.80 / 6.87 / 6.87 | 0.18 / 0.17 / 0.18 | 0.28 / 0.08 / 0.04 |
| 780 | 6.50 / 6.56 / 6.57 | 0.18 / 0.18 / 0.18 | 0.27 / 0.08 / 0.04 |
| 744 | 6.08 / 6.13 / 6.11 | 0.19 / 0.19 / 0.19 | 0.27 / 0.08 / 0.04 |
| 713 | 5.68 / 5.72 / 5.73 | 0.19 / 0.20 / 0.19 | 0.26 / 0.08 / 0.04 |
| 680 | 5.27 / 5.31 / 5.31 | 0.19 / 0.19 / 0.19 | 0.26 / 0.08 / 0.04 |
| 651 | 4.89 / 4.93 / 4.95 | 0.19 / 0.19 / 0.20 | 0.25 / 0.07 / 0.04 |
| 620 | 4.53 / 4.55 / 4.56 | 0.19 / 0.20 / 0.20 | 0.24 / 0.07 / 0.04 |
| 600 | 4.25 / 4.30 / 4.31 | 0.20 / 0.20 / 0.20 | 0.24 / 0.07 / 0.04 |
| 558 | 3.73 / 3.76 / 3.77 | 0.19 / 0.19 / 0.19 | 0.23 / 0.07 / 0.04 |
| 520 | 3.25 / 3.29 / 3.29 | 0.18 / 0.19 / 0.18 | 0.22 / 0.07 / 0.04 |
| 496 | 2.98 / 3.01 / 3.01 | 0.18 / 0.18 / 0.18 | 0.22 / 0.07 / 0.04 |
| 450 | 2.47 / 2.49 / 2.50 | 0.16 / 0.16 / 0.16 | 0.21 / 0.06 / 0.03 |
| 390 | 1.88 / 1.88 / 1.89 | 0.14 / 0.14 / 0.13 | 0.19 / 0.06 / 0.03 |
| 340 | 1.47 / 1.49 / 1.50 | 0.11 / 0.11 / 0.12 | 0.18 / 0.06 / 0.03 |
| 300 | 1.20 / 1.21 / 1.22 | 0.10 / 0.10 / 0.09 | 0.18 / 0.06 / 0.03 |
| 260 | 0.96 / 0.97 / 0.98 | 0.08 / 0.09 / 0.08 | 0.17 / 0.05 / 0.03 |
| 225 | 0.77 / 0.79 / 0.79 | 0.08 / 0.08 / 0.07 | 0.16 / 0.05 / 0.03 |
| 195 | 0.61 / 0.63 / 0.63 | 0.09 / 0.08 / 0.09 | 0.16 / 0.05 / 0.03 |
| 170 | 0.47 / 0.49 / 0.49 | 0.08 / 0.08 / 0.08 | 0.15 / 0.05 / 0.03 |
| 145 | 0.33 / 0.35 / 0.35 | 0.09 / 0.08 / 0.08 | 0.14 / 0.05 / 0.03 |
| 125 | 0.22 / 0.23 / 0.23 | 0.08 / 0.09 / 0.08 | 0.14 / 0.05 / 0.03 |
| 105 | 0.10 / 0.12 / 0.12 | 0.08 / 0.08 / 0.07 | 0.13 / 0.05 / 0.03 |
| 90 | 0.03 / 0.04 / 0.05 | 0.08 / 0.08 / 0.06 | 0.13 / 0.05 / 0.03 |
| 75 | −0.04 / −0.04 / −0.03 | 0.08 / 0.06 / 0.06 | 0.13 / 0.05 / 0.03 |
| 62 | −0.11 / −0.09 / −0.09 | 0.07 / 0.05 / 0.05 | 0.13 / 0.05 / 0.04 |
| 50 | −0.16 / −0.14 / −0.13 | 0.07 / 0.04 / 0.03 | 0.13 / 0.06 / 0.04 |
| 40 | −0.20 / −0.18 / −0.17 | 0.04 / 0.02 / 0.02 | 0.15 / 0.07 / 0.05 |
